# Thermal expansion and heat capacity: CeV3SbF20, polymorph F3

The nominal charges in CeV3SbF20 are Ce +3, V +4, Sb +5 and F -1.

The phonons here are calculated in the learned interatomic potential that was used for the structure search.

Polymorph F3's values are those of ordering F3-1 (P1, 50 atoms) alone. It stands for 100% of the weight at 300 K, which is its own and that of any other orderings that weren't calculated and are assigned to it. It is periodic, so disorder among the sites isn't included.

## Polymorph F3

The ordering (P1, 50 atoms) was taken from DFT and relaxed again in the learned potential, since phonons need a structure at rest in the forces that are used. Its volume went from 14.280 to 14.226 Å³ per atom, a change of −0.4%, and the furthest that an atom moved within the cell was 0.225 Å. The conventional cell is then a = 8.053, b = 8.341 and c = 11.064 Å, with α = 82.8°, β = 78.9° and γ = 78.4°.

The force constants come from moving each of the 50 atoms of the primitive cell by ±0.02 Å along three axes, in a supercell of 2850 atoms whose shortest repeat is 37.3 Å. On a mesh of 8×8×6 wave vectors, which avoids Γ, the frequencies reach 25.35 THz and average 9.39 THz. The lowest is 0.25 THz, so none is imaginary.

The harmonic modes give the following.

| T (K) | Heat capacity at a fixed cell (J/(K mol of atoms)) | Vibrational entropy (J/(K mol of atoms)) |
| --- | --- | --- |
| 50 | 4.50 | 2.73 |
| 100 | 10.09 | 7.65 |
| 150 | 14.02 | 12.53 |
| 200 | 16.74 | 16.96 |
| 250 | 18.67 | 20.92 |
| 300 | 20.05 | 24.45 |
| 350 | 21.06 | 27.62 |
| 400 | 21.80 | 30.48 |
| 450 | 22.36 | 33.08 |
| 500 | 22.79 | 35.46 |
| 600 | 23.38 | 39.67 |
| 700 | 23.77 | 43.31 |
| 800 | 24.03 | 46.50 |
| 900 | 24.21 | 49.34 |
| 1000 | 24.35 | 51.90 |

As a test, six supercells were drawn from the harmonic phonons' own distribution of displacements, with zero-point motion. This is the rms force that the harmonic constants miss in them, as a share of the whole, at the first of 100, 300 and 600 K where it passes 40%. The test's supercell is smaller than the phonons', and has harmonic constants of its own. A large share need not shift an element's mean frequency much.

| T (K) | All atoms of F3 | F | V | Sb | Ce |
| --- | --- | --- | --- | --- | --- |
| 300 | 43% | 49% | 32% | 36% | 43% |

Polymorph F3's thermal expansion couldn't be calculated. To first order, warming to 300 K would strain it by 0.1% in the mean and 8.8% along one direction, and that theory is used only up to 1.7% and 3%. The potential has no spins, so magnetic order, its heat capacity and its coupling to the lattice are left out. In F3 43% of the rms force at 300 K isn't harmonic, so its values at that temperature and above are rough. No separate long-range electric term is added to the phonons, so the splitting of longitudinal from transverse optical modes is missing at Γ and rough near it. Values above room temperature assume that the phase survives.
